# Charges and bonding: Ra2HoIn2I13, polymorph S6

Calculated with VASP (r²SCAN+rVV10, r²SCAN and HSE06).

The nominal charges in Ra2HoIn2I13 are Ra +2, Ho +3, In +3 and I -1.

Charges and bonding of Ra2HoIn2I13 in polymorph S6
Structure: S6 (P1), 54 atoms
4f electrons kept in the core: Ho
Method: Bader basins of the density in r²SCAN with rVV10, by critic2

Bader charges (e) and basin volumes (Å³), as each element's mean (± is the change with lighter settings and to HSE06, and at least 0.01)
Ra: +1.57 ± 0.01, nominal charge +2, volume 35.1
Ho: +1.82 ± 0.01, nominal charge +3, volume 16.8
In: +1.14 ± 0.01, nominal charge +3, volume 21.2, sites from +1.12 to +1.15
I: -0.56 ± 0.01, nominal charge -1, volume 55.4, sites from -0.70 to -0.38
Nominal charges are assumed with the formula, for every polymorph alike, and need not be this structure's oxidation states

Hirshfeld charges (e), as each element's mean
Ra +0.35, Ho +0.41, In +0.33, I -0.14

Least density on the line between neighbours (e/Å³), as a mean, with their mean distance and the ELF there
In–I: 0.39 at 2.75 Å, ELF 0.42
Ho–I: 0.27 at 3.00 Å, ELF 0.33
Ra–I: 0.09 at 3.72 Å, ELF 0.09
Ra–Ho: 0.04 at 4.53 Å, ELF 0.03

Range of the smooth density's electrostatic energy at the nuclei, among each element's sites (eV; not core levels: no exchange, correlation or one-centre terms)
Ra 0.20, Ho 0.07, In 0.36, I 1.05

Wall time and hardware
Rough PBE steps, only to start the orbitals (for the charges), in VASP at 600 eV, 54 atoms of S6 (P1), 4 k-points, 268 bands: 664 s on 16 CPU cores (AMD EPYC)
r²SCAN+rVV10, self-consistent (for the charges), in VASP at 600 eV, 54 atoms of S6 (P1), 4 k-points, 268 bands: 903 s on 16 CPU cores (AMD EPYC)
r²SCAN+rVV10, ELF of converged orbitals (for the charges), in VASP at 600 eV, 54 atoms of S6 (P1), 4 k-points, 268 bands: 23 s on 16 CPU cores (AMD EPYC)
Rough PBE steps, only to start the orbitals (for the charges' error bars; the 3 starts that it took to settle the electrons), in VASP at 500 eV, 54 atoms of S6 (P1), 1 k-point, 268 bands: 913 s on 16 CPU cores (AMD EPYC)
r²SCAN, self-consistent (for the charges' error bars; the 4 passes that it took to settle the electrons), in VASP at 500 eV, 54 atoms of S6 (P1), 1 k-point, 268 bands: 2759 s on 16 CPU cores (AMD EPYC)
HSE06, self-consistent from converged r²SCAN orbitals (for the charges' error bars), in VASP at 500 eV, 54 atoms of S6 (P1), 1 k-point, 256 bands: 1265 s on 16 CPU cores (AMD EPYC)
Bader basins in critic2, 54 atoms of S6 (P1), grid 180×180×300: 32.6 s with 16 CPU threads (AMD EPYC)
Hirshfeld charges in critic2, 54 atoms of S6 (P1), grid 180×180×300: 48.5 s with 16 CPU threads (AMD EPYC)
